# Inelastic neutron scattering: Rb9Ca5Sn4H27, polymorph S67

The nominal charges in Rb9Ca5Sn4H27 are Rb +1, Ca +2, Sn +2 and H -1.

Inelastic neutron scattering of polymorph S67: peaks of a powder's coherent one-phonon spectrum at 20 K, from the learned potential's phonons, averaged over Q from 2 to 10 1/Å
A peak is a bin, 1.30 meV wide, that stands over three combined standard errors above the dip between it and any higher one. The search starts after the first bin that lies wholly above 0.1 THz, and at most the ten highest are listed.
| Energy (meV) | THz | S (fm² per meV and atom) | Standard error of S over ten batches of directions |
| --- | --- | --- | --- |
| 3.2 | 0.78 | 0.2458 | ±0.0042 |
| 11.0 | 2.66 | 0.1339 | ±0.0015 |
| 21.4 | 5.17 | 0.0425 | ±0.0009 |
| 30.4 | 7.36 | 0.0401 | ±0.0006 |
| 34.3 | 8.30 | 0.0415 | ±0.0009 |
| 43.4 | 10.49 | 0.0311 | ±0.0004 |
| 53.8 | 13.00 | 0.0392 | ±0.0007 |
| 57.6 | 13.94 | 0.0324 | ±0.0004 |
| 61.5 | 14.88 | 0.0311 | ±0.0007 |
| 97.8 | 23.65 | 0.0347 | ±0.0004 |

Limits and warnings
The bars cover the sampling alone. Incoherent scattering, absorption, scattering by several phonons and the modes' widths are left out, as is which Q and E an instrument can reach.
For these phonons DFT's structure of S67 was relaxed afresh in the learned potential, which changed it by −0.6% in volume and up to 0.98 Å in an atom's place. The phonons are those of the result, which can differ from the search's structure too.
In S67 81% of the rms force at 100 K isn't harmonic, so its values at that temperature and above are rough.
No separate long-range electric term is added to the phonons, so the splitting of longitudinal from transverse optical modes is missing at Γ and rough near it.
Ordinary hydrogen scatters mostly incoherently, so a measured spectrum would follow its own motion instead.

Wall time and hardware
The phonons, the pair distributions and the neutron spectra together, in the learned potential, for S67 (45 atoms in the cell): 22 s on one H100 and 20 CPU cores, both shared with up to five other calculations.
